# More states and competing phases in DFT: K4TlSb6AuO18

DFT here is VASP in r²SCAN+rVV10.

TlSb5O13, as DFT relaxed it:
P21/m; a 5.569, b 16.978, c 5.572, α 90.0, β 107.3, γ 90.0
Tl 2e 0.371 0.250 0.630
Sb 4f 0.115 0.076 0.886
Sb 2d 0.500 0.000 0.500
Sb 4f 0.267 0.862 0.733
O 2e 0.690 0.250 0.309
O 4f 0.052 0.851 0.947
O 4f 0.516 0.112 0.483
O 4f 0.810 0.000 0.810
O 4f 0.432 0.131 0.976
O 4f 0.976 0.869 0.431
O 4f 0.727 0.010 0.275
Tl has 7 O at 2.68–2.87 Å; Sb has 6 O at 1.91–2.18 Å.

The relaxation of TlSb5O13 on the coarser k-mesh, printed by the script:
step   energy/eV  volume/Å³  force/(eV/Å)  pressure/GPa  cycles
   1  -564.95634    508.433        0.1015         -1.47      11
   2  -564.98274    503.096        0.0159         0.063      11

VASP's OSZICAR for TlSb5O13, on the final 5×5×2 k-mesh:
       N       E                     dE             d eps       ncg     rms          rms(c)
DAV:   1    -0.564964226709E+03   -0.56496E+03   -0.86644E+00 21008   0.333E+01    0.375E+00
DAV:   2    -0.564987948991E+03   -0.23722E-01   -0.97031E-01 22024   0.119E+01    0.205E+00
DAV:   3    -0.564992732874E+03   -0.47839E-02   -0.23970E-01 22048   0.577E+00    0.854E-01
DAV:   4    -0.564997058281E+03   -0.43254E-02   -0.51161E-02 22000   0.244E+00    0.671E-01
DAV:   5    -0.564997922965E+03   -0.86468E-03   -0.10419E-02 22048   0.802E-01    0.531E-01
DAV:   6    -0.564998066215E+03   -0.14325E-03   -0.36509E-03 21400   0.709E-01    0.134E-01
DAV:   7    -0.564997805975E+03    0.26024E-03   -0.15964E-03 21456   0.519E-01    0.444E-02
DAV:   8    -0.564997852276E+03   -0.46301E-04   -0.69883E-04 20384   0.204E-01    0.345E-02
DAV:   9    -0.564997857985E+03   -0.57087E-05   -0.11264E-04 13360   0.942E-02
   1 F= -.56499786E+03 E0= -.56499786E+03  d E =-.462017E-66

Tl3SbO7, as DFT relaxed it:
Cmcm; a 7.355, b 10.541, c 7.482, α 90.0, β 90.0, γ 90.0
Tl 4a 0.000 0.000 0.000
Tl 8g 0.261 0.236 0.750
Sb 4b 0.500 0.000 0.000
O 16h 0.302 0.126 0.024
O 4c 0.500 0.626 0.750
O 4c 0.500 0.360 0.750
O 4c 0.500 0.054 0.750
Tl has 7 or 8 O at 2.19–2.61 Å; Sb has 6 O at 1.95–1.98 Å.

The relaxation of Tl3SbO7 on the coarser k-mesh, printed by the script:
step   energy/eV  volume/Å³  force/(eV/Å)  pressure/GPa  cycles
   1   -471.0026    292.633        0.1023        -1.397       9
   2  -471.01707    290.006        0.0064         0.022      11

VASP's OSZICAR for Tl3SbO7, on the final 6×6×5 k-mesh:
       N       E                     dE             d eps       ncg     rms          rms(c)
DAV:   1    -0.472053675953E+03   -0.47205E+03   -0.94889E+00 19204   0.448E+01    0.695E+00
DAV:   2    -0.470979061695E+03    0.10746E+01   -0.30240E+00 19788   0.323E+01    0.163E+00
DAV:   3    -0.471002197102E+03   -0.23135E-01   -0.68673E-01 19204   0.796E+00    0.878E-01
DAV:   4    -0.471005375023E+03   -0.31779E-02   -0.60848E-02 19852   0.256E+00    0.761E-01
DAV:   5    -0.471006228179E+03   -0.85316E-03   -0.62948E-03 20084   0.790E-01    0.573E-01
DAV:   6    -0.471006943504E+03   -0.71532E-03   -0.24353E-03 19148   0.622E-01    0.700E-02
DAV:   7    -0.471006951637E+03   -0.81333E-05   -0.45909E-04 18740   0.229E-01    0.257E-02
DAV:   8    -0.471006962441E+03   -0.10804E-04   -0.12295E-04 16524   0.935E-02    0.135E-02
DAV:   9    -0.471006962810E+03   -0.36880E-06   -0.94465E-06  8748   0.492E-02
   1 F= -.47100696E+03 E0= -.47100622E+03  d E =-.147886E-02

Sb2O5, as DFT relaxed it:
C2/c; a 12.671, b 4.794, c 5.437, α 90.0, β 103.8, γ 90.0
Sb 8f 0.138 0.241 0.279
O 8f 0.297 0.080 0.376
O 8f 0.398 0.413 0.053
O 4e 0.000 0.423 0.250
Sb has 6 O at 1.90–2.11 Å.

The relaxation of Sb2O5 on the coarser k-mesh, printed by the script:
step   energy/eV  volume/Å³  force/(eV/Å)  pressure/GPa  cycles
   1  -179.59622    162.099        0.0586        -1.848      20
   2  -179.60645    160.324        0.0152         0.002      12

VASP's OSZICAR for Sb2O5, on the final 5×5×4 k-mesh:
       N       E                     dE             d eps       ncg     rms          rms(c)
DAV:   1    -0.180144172931E+03   -0.18014E+03   -0.56822E+00 14444   0.468E+01    0.510E+00
DAV:   2    -0.179589413054E+03    0.55476E+00   -0.16116E+00 15948   0.345E+01    0.107E+00
DAV:   3    -0.179609060526E+03   -0.19647E-01   -0.42645E-01 15996   0.689E+00    0.127E+00
DAV:   4    -0.179609692419E+03   -0.63189E-03   -0.20729E-02 15780   0.175E+00    0.136E+00
DAV:   5    -0.179613116359E+03   -0.34239E-02   -0.54510E-03 16012   0.145E+00    0.585E-01
DAV:   6    -0.179608952991E+03    0.41634E-02   -0.16572E-02 14116   0.366E+00    0.566E-01
DAV:   7    -0.179609204194E+03   -0.25120E-03   -0.25388E-03 14924   0.441E-01    0.488E-01
DAV:   8    -0.179609292999E+03   -0.88805E-04   -0.23955E-04 13428   0.208E-01    0.701E-01
DAV:   9    -0.179609229994E+03    0.63005E-04   -0.29639E-04 14724   0.378E-01    0.189E-01
DAV:  10    -0.179609247264E+03   -0.17270E-04   -0.27549E-04 13084   0.224E-01    0.221E-02
DAV:  11    -0.179609241597E+03    0.56666E-05   -0.12193E-05  7828   0.738E-02    0.300E-02
DAV:  12    -0.179609244941E+03   -0.33433E-05   -0.89614E-06  7276   0.105E-01
   1 F= -.17960924E+03 E0= -.17960924E+03  d E =-.243066E-15

TlSb2O6, as DFT relaxed it:
P-31m; a 5.300, b 5.300, c 10.761, α 90.0, β 90.0, γ 120.0
Tl 1a 0.000 0.000 0.000
Tl 1b 0.000 0.000 0.500
Sb 4h 0.667 0.333 0.222
O 6k 0.362 0.000 0.117
O 6k 0.620 0.000 0.319
Tl has 6 O at 2.30–2.80 Å; Sb has 6 O at 1.96–2.04 Å.

The relaxation of TlSb2O6 on the coarser k-mesh, printed by the script:
step   energy/eV  volume/Å³  force/(eV/Å)  pressure/GPa  cycles
   1  -301.18085    269.078        0.0431        -1.353      13
   2  -301.21431    263.718         0.038         -0.12      15
   3  -301.21683    261.789        0.0059         0.141      13

VASP's OSZICAR for TlSb2O6, on the final 5×5×2 k-mesh:
       N       E                     dE             d eps       ncg     rms          rms(c)
DAV:   1    -0.301667955204E+03   -0.30167E+03   -0.52164E+00  4120   0.529E+01    0.461E+00
DAV:   2    -0.301209911256E+03    0.45804E+00   -0.13787E+00  4136   0.355E+01    0.116E+00
DAV:   3    -0.301216461819E+03   -0.65506E-02   -0.56364E-01  4160   0.105E+01    0.877E-01
DAV:   4    -0.301220363401E+03   -0.39016E-02   -0.72356E-02  4160   0.334E+00    0.106E+00
DAV:   5    -0.301221105671E+03   -0.74227E-03   -0.11783E-02  4160   0.171E+00    0.934E-01
DAV:   6    -0.301219087062E+03    0.20186E-02   -0.17724E-02  4152   0.127E+00    0.734E-01
DAV:   7    -0.301218340886E+03    0.74618E-03   -0.39601E-03  4136   0.145E+00    0.327E-01
DAV:   8    -0.301218325831E+03    0.15056E-04   -0.87655E-04  4136   0.274E-01    0.175E-01
DAV:   9    -0.301218404100E+03   -0.78269E-04   -0.25611E-04  3960   0.370E-01    0.830E-02
DAV:  10    -0.301218412395E+03   -0.82950E-05   -0.26613E-04  3392   0.243E-01    0.763E-02
DAV:  11    -0.301218409719E+03    0.26755E-05   -0.78510E-05  3376   0.128E-01    0.517E-02
DAV:  12    -0.301218405185E+03    0.45337E-05   -0.42037E-06  1760   0.469E-02
   1 F= -.30121841E+03 E0= -.30121841E+03  d E =-.628982E-56

K3Tl2Sb6AuO18, as DFT relaxed it:
P1; a 9.261, b 9.272, c 13.269, α 78.4, β 77.4, γ 60.2
K 0.820 0.711 0.268
K 0.729 0.932 0.796
K 0.295 0.517 0.224
K 0.747 0.607 0.701
K 0.613 0.168 0.263
K 0.903 0.310 0.234
Tl 0.066 0.249 0.809
Tl 0.412 0.287 0.692
Tl 0.384 0.592 0.810
Tl 0.099 0.938 0.690
Sb 0.680 0.222 0.004
Sb 0.679 0.554 0.008
Sb 0.797 0.980 0.498
Sb 0.136 0.641 0.491
Sb 0.351 0.882 0.007
Sb 0.346 0.226 0.009
Sb 0.470 0.640 0.486
Sb 0.801 0.311 0.496
Sb 0.012 0.556 0.006
Sb 0.005 0.888 0.010
Sb 0.132 0.312 0.489
Sb 0.465 0.980 0.496
Au 0.079 0.911 0.253
Au 0.400 0.936 0.250
O 0.957 0.774 0.920
O 0.408 0.998 0.095
O 0.690 0.919 0.411
O 0.784 0.003 0.095
O 0.246 0.704 0.575
O 0.914 0.760 0.580
O 0.571 0.772 0.918
O 0.902 0.496 0.917
O 0.026 0.869 0.408
O 0.456 0.286 0.093
O 0.073 0.534 0.404
O 0.850 0.092 0.587
O 0.628 0.441 0.916
O 0.066 0.669 0.096
O 0.357 0.582 0.402
O 0.453 0.666 0.093
O 0.911 0.371 0.581
O 0.574 0.426 0.579
O 0.237 0.442 0.919
O 0.567 0.163 0.920
O 0.695 0.527 0.404
O 0.120 0.953 0.097
O 0.744 0.196 0.411
O 0.517 0.759 0.574
O 0.291 0.105 0.926
O 0.732 0.335 0.094
O 0.024 0.246 0.408
O 0.124 0.337 0.093
O 0.577 0.030 0.588
O 0.240 0.092 0.580
O 0.905 0.106 0.921
O 0.230 0.832 0.925
O 0.361 0.200 0.409
O 0.792 0.608 0.095
O 0.408 0.869 0.403
O 0.189 0.424 0.578
K has 3 to 6 O at 2.53–3.11 Å; Tl has 3 O at 2.47–2.58 Å; Sb has 6 O at 1.97–2.07 Å; Au has 2 O at 2.01–2.02 Å.

The relaxation of K3Tl2Sb6AuO18 on the coarser k-mesh, printed by the script:
step   energy/eV  volume/Å³  force/(eV/Å)  pressure/GPa  cycles
   1   -962.6085    951.823        0.3722         2.388      10
   2  -962.62211    964.981        0.3739         1.671      14
   3  -962.75554    960.658        0.0636         0.345      14
   4  -962.76271    959.522        0.0177         0.052      13

VASP's OSZICAR for K3Tl2Sb6AuO18, on the final 3×3×2 k-mesh:
       N       E                     dE             d eps       ncg     rms          rms(c)
DAV:   1    -0.962589810734E+03   -0.96259E+03   -0.12289E+01 11685   0.294E+01    0.688E+00
DAV:   2    -0.962735269116E+03   -0.14546E+00   -0.22942E+00 13800   0.119E+01    0.406E+00
DAV:   3    -0.962746970366E+03   -0.11701E-01   -0.33266E-01 13710   0.599E+00    0.127E+00
DAV:   4    -0.962753706883E+03   -0.67365E-02   -0.89967E-02 13800   0.234E+00    0.807E-01
DAV:   5    -0.962754677529E+03   -0.97065E-03   -0.18264E-02 13710   0.990E-01    0.676E-01
DAV:   6    -0.962754961617E+03   -0.28409E-03   -0.65333E-03 13740   0.699E-01    0.140E-01
DAV:   7    -0.962754937317E+03    0.24300E-04   -0.18853E-03 13140   0.425E-01    0.587E-02
DAV:   8    -0.962754978492E+03   -0.41175E-04   -0.51717E-04 10185   0.158E-01    0.439E-02
DAV:   9    -0.962754979039E+03   -0.54698E-06   -0.17641E-04  8820   0.111E-01
   1 F= -.96275498E+03 E0= -.96275498E+03  d E =-.926873E-17

K3TlSb6Au2O18, as DFT relaxed it:
P-1; a 8.903, b 9.288, c 11.759, α 96.8, β 100.5, γ 99.7
K 2i 0.085 0.971 0.389
K 2i 0.207 0.668 0.313
K 2i 0.461 0.689 0.070
Tl 2i 0.783 0.705 0.748
Sb 2i 0.746 0.424 0.245
Sb 2i 0.912 0.582 0.077
Sb 2i 0.905 0.911 0.084
Sb 2i 0.584 0.589 0.420
Sb 2i 0.259 0.913 0.759
Sb 2i 0.421 0.084 0.584
Au 2i 0.325 0.005 0.168
Au 2i 0.990 0.658 0.516
O 2i 0.700 0.533 0.112
O 2i 0.957 0.470 0.212
O 2i 0.182 0.718 0.644
O 2i 0.980 0.776 0.189
O 2i 0.870 0.416 0.945
O 2i 0.801 0.597 0.383
O 2i 0.877 0.031 0.950
O 2i 0.841 0.724 0.973
O 2i 0.045 0.914 0.789
O 2i 0.509 0.725 0.310
O 2i 0.328 0.771 0.856
O 2i 0.694 0.917 0.113
O 2i 0.215 0.022 0.624
O 2i 0.472 0.965 0.717
O 2i 0.370 0.913 0.453
O 2i 0.370 0.529 0.452
O 2i 0.340 0.216 0.476
O 2i 0.543 0.427 0.287
K has 6 O at 2.59–2.97 Å; Tl has 6 O at 2.58–3.04 Å; Sb has 6 O at 1.95–2.07 Å; Au has 2 O at 2.01–2.03 Å.

The relaxation of K3TlSb6Au2O18 on the coarser k-mesh, printed by the script:
step   energy/eV  volume/Å³  force/(eV/Å)  pressure/GPa  cycles
   1   -952.6166    920.523        0.3842         2.549      12
   2  -952.76778    931.392        0.0361         0.015      17

VASP's OSZICAR for K3TlSb6Au2O18, on the final 3×3×2 k-mesh:
       N       E                     dE             d eps       ncg     rms          rms(c)
DAV:   1    -0.952892265506E+03   -0.95289E+03   -0.14516E+01 13090   0.294E+01    0.532E+00
DAV:   2    -0.952760794025E+03    0.13147E+00   -0.20551E+00 13240   0.212E+01    0.746E+00
DAV:   3    -0.952768844603E+03   -0.80506E-02   -0.29876E-01 13800   0.434E+00    0.636E+00
DAV:   4    -0.952758532398E+03    0.10312E-01   -0.93040E-02 13760   0.335E+00    0.374E+00
DAV:   5    -0.952759473189E+03   -0.94079E-03   -0.57191E-02 13800   0.206E+00    0.642E-01
DAV:   6    -0.952759944438E+03   -0.47125E-03   -0.13878E-02 13760   0.145E+00    0.411E-01
DAV:   7    -0.952759979623E+03   -0.35186E-04   -0.43600E-03 13680   0.680E-01    0.181E-01
DAV:   8    -0.952760079471E+03   -0.99848E-04   -0.14759E-03 13260   0.408E-01    0.122E-01
DAV:   9    -0.952760094411E+03   -0.14939E-04   -0.30175E-04 10120   0.167E-01    0.898E-02
DAV:  10    -0.952760093331E+03    0.10795E-05   -0.83983E-05  7390   0.104E-01
   1 F= -.95276009E+03 E0= -.95276009E+03  d E =-.224801E-22

K2TlSb4AuO12, as DFT relaxed it:
P1; a 5.362, b 9.286, c 12.965, α 95.1, β 101.9, γ 90.1
K 0.288 0.841 0.540
K 0.739 0.652 0.456
K 0.029 0.117 0.029
K 0.499 0.874 0.972
Tl 0.793 0.328 0.556
Tl 0.242 0.167 0.447
Sb 0.395 0.191 0.761
Sb 0.887 0.029 0.753
Sb 0.638 0.964 0.249
Sb 0.135 0.803 0.244
Sb 0.900 0.700 0.750
Sb 0.392 0.531 0.748
Sb 0.136 0.466 0.248
Sb 0.646 0.296 0.244
Au 0.861 0.582 0.998
Au 0.359 0.417 0.000
O 0.310 0.379 0.841
O 0.742 0.176 0.846
O 0.237 0.063 0.845
O 0.044 0.160 0.670
O 0.460 0.348 0.670
O 0.538 0.047 0.666
O 0.879 0.446 0.336
O 0.882 0.838 0.337
O 0.378 0.948 0.339
O 0.398 0.817 0.159
O 0.283 0.646 0.333
O 0.895 0.929 0.157
O 0.826 0.871 0.841
O 0.251 0.683 0.835
O 0.752 0.562 0.837
O 0.554 0.651 0.660
O 0.950 0.854 0.659
O 0.045 0.550 0.657
O 0.795 0.143 0.336
O 0.384 0.341 0.332
O 0.911 0.314 0.159
O 0.971 0.620 0.157
O 0.483 0.121 0.158
O 0.410 0.436 0.160
K has 5 or 6 O at 2.55–3.09 Å; Tl has 3 O at 2.45–2.56 Å; Sb has 6 O at 1.97–2.05 Å; Au has 2 O at 2.02–2.03 Å.

The relaxation of K2TlSb4AuO12 on the coarser k-mesh, printed by the script:
step   energy/eV  volume/Å³  force/(eV/Å)  pressure/GPa  cycles
   1  -638.54389    622.652        0.3695         2.504      12
   2  -638.55546    635.007        0.3646         1.271      15
   3  -638.64657    629.861        0.0388         0.133      15
   4  -638.64936    629.128        0.0146         0.044      14

VASP's OSZICAR for K2TlSb4AuO12, on the final 5×3×2 k-mesh:
       N       E                     dE             d eps       ncg     rms          rms(c)
DAV:   1    -0.638537676671E+03   -0.63854E+03   -0.81583E+00 13472   0.277E+01    0.524E+00
DAV:   2    -0.638620580543E+03   -0.82904E-01   -0.13622E+00 14552   0.144E+01    0.372E+00
DAV:   3    -0.638630007161E+03   -0.94266E-02   -0.24162E-01 14696   0.666E+00    0.166E+00
DAV:   4    -0.638635263764E+03   -0.52566E-02   -0.63456E-02 14720   0.246E+00    0.461E-01
DAV:   5    -0.638635385476E+03   -0.12171E-03   -0.13889E-02 14720   0.160E+00    0.529E-01
DAV:   6    -0.638635775449E+03   -0.38997E-03   -0.35932E-03 14720   0.560E-01    0.595E-01
DAV:   7    -0.638635577635E+03    0.19781E-03   -0.27994E-03 13136   0.772E-01    0.105E+00
DAV:   8    -0.638635871050E+03   -0.29342E-03   -0.26046E-03 13264   0.922E-01    0.554E-01
DAV:   9    -0.638637279513E+03   -0.14085E-02   -0.35852E-03 14104   0.710E-01    0.931E-01
DAV:  10    -0.638635705331E+03    0.15742E-02   -0.10676E-02 13016   0.151E+00    0.592E-01
DAV:  11    -0.638636541397E+03   -0.83607E-03   -0.35846E-03 14720   0.649E-01    0.917E-01
DAV:  12    -0.638635986113E+03    0.55528E-03   -0.92405E-04 12424   0.449E-01    0.617E-01
DAV:  13    -0.638635826320E+03    0.15979E-03   -0.26209E-04 10256   0.150E-01    0.495E-01
DAV:  14    -0.638635813904E+03    0.12415E-04   -0.44358E-05  7248   0.751E-02    0.433E-01
DAV:  15    -0.638635583853E+03    0.23005E-03   -0.56498E-04 11296   0.277E-01    0.143E-01
DAV:  16    -0.638635592229E+03   -0.83764E-05   -0.14570E-04 10080   0.103E-01    0.121E-01
DAV:  17    -0.638635587930E+03    0.42994E-05   -0.12851E-05  5888   0.465E-02
   1 F= -.63863559E+03 E0= -.63863559E+03  d E =-.162388E-62
